# Inelastic neutron scattering: KRb4Mg9Au4H27, polymorph S8

The nominal charges in KRb4Mg9Au4H27 are K +1, Rb +1, Mg +2, Au +1 and H -1.

Inelastic neutron scattering of polymorph S8: peaks of a powder's coherent one-phonon spectrum at 20 K, from the learned potential's phonons, averaged over Q from 2 to 10 1/Å
A peak is a bin, 1.30 meV wide, that stands over three combined standard errors above the dip between it and any higher one. The search starts after the first bin that lies wholly above 0.1 THz, and at most the ten highest are listed.
| Energy (meV) | THz | S (fm² per meV and atom) | Standard error of S over ten batches of directions |
| --- | --- | --- | --- |
| 3.2 | 0.78 | 0.1794 | ±0.0043 |
| 12.3 | 2.98 | 0.0667 | ±0.0014 |
| 16.2 | 3.92 | 0.0518 | ±0.0014 |
| 22.7 | 5.49 | 0.0525 | ±0.0010 |
| 47.4 | 11.46 | 0.0422 | ±0.0009 |
| 52.6 | 12.72 | 0.0311 | ±0.0006 |
| 59.1 | 14.29 | 0.0290 | ±0.0009 |
| 61.7 | 14.91 | 0.0340 | ±0.0009 |
| 65.6 | 15.86 | 0.0371 | ±0.0008 |
| 113.6 | 27.47 | 0.0333 | ±0.0004 |

Limits and warnings
The bars cover the sampling alone. Incoherent scattering, absorption, scattering by several phonons and the modes' widths are left out, as is which Q and E an instrument can reach.
In S8 48% of the rms force at 600 K isn't harmonic, so its values at that temperature and above are rough.
For Mg in S8 46% of the rms force isn't harmonic at 100 K, so that element's motion is rough from there.
No separate long-range electric term is added to the phonons, so the splitting of longitudinal from transverse optical modes is missing at Γ and rough near it.
Ordinary hydrogen scatters mostly incoherently, so a measured spectrum would follow its own motion instead.

Wall time and hardware
The phonons, the pair distributions and the neutron spectra together, in the learned potential, for S8 (45 atoms in the cell): 86 s on one H100 and 20 CPU cores, both shared with up to five other calculations.
